# A search for the full decomposition for S36: Ca9Ge4Kr5O27

Its self-consistent runs, the preliminary ones and those for corrections included. Energies and band edges depend on the cutoff and k-points, and different programs and functionals share no zero
| Program | Functional | Cutoff (eV) | Cell | Å³/atom | k-points | Energy (eV) | Pressure (GPa) | Largest force (eV/Å) |
| --- | --- | --- | --- | --- | --- | --- | --- | --- |
| VASP | r2scan+rvv10 (spin) | 500 | Kr1 | 54.180 | 10 | −12.25009 |  | 0.0000 |
| VASP | r2scan+rvv10 | 600 | Kr1 | 43.948 | 8 | −12.26889 | 0.001 | 0.0000 |
| VASP | r2scan+rvv10 | 600 | Kr1 | 44.009 | 8 | −12.26890 | 0.000 | 0.0000 |
| VASP | r2scan+rvv10 | 600 | Kr1 | 44.009 | 22 | −12.26941 | −0.014 | 0.0000 |
| VASP | r2scan+rvv10 (spin) | 500 | O8 | 12.975 | 12 | −45.84282 |  | 0.6843 |
| VASP | r2scan+rvv10 (spin) | 600 | O8 | 16.455 | 12 | −46.56322 | 0.073 | 0.0369 |
| VASP | r2scan+rvv10 (spin) | 600 | O8 | 16.382 | 9 | −46.56355 | 0.006 | 0.0039 |
| VASP | r2scan+rvv10 | 500 | O8 | 16.382 | 9 | −40.87446 |  | 0.2175 |
| VASP | r2scan+rvv10 (spin) | 500 | O8 | 16.382 | 9 | −46.54379 |  | 0.1064 |
| VASP | r2scan+rvv10 (spin) | 500 | O8 | 16.382 | 9 | −46.54180 |  | 0.0977 |
| VASP | r2scan+rvv10 (spin) | 500 | O16 | 16.382 | 9 | −93.07050 |  | 0.0945 |
| VASP | r2scan+rvv10 (spin) | 500 | O16 | 16.382 | 10 | −93.08611 |  | 0.0901 |
| VASP | r2scan+rvv10 (spin) | 600 | O8 | 16.382 | 26 | −46.56329 | −0.103 | 0.0045 |
| VASP | r2scan+rvv10 (spin) | 500 | O8 | 12.975 | 24 | −45.84319 |  | 0.6848 |
| VASP | r2scan+rvv10 (spin) | 500 | O8 | 12.975 | 24 | −46.15198 |  | 0.6853 |
| VASP | r2scan+rvv10 (spin) | 500 | O16 | 12.975 | 22 | −92.15458 |  | 0.7489 |
| VASP | r2scan+rvv10 (spin) | 500 | Ca2O4 | 12.325 | 21 | −59.79426 |  | 0.1237 |
| VASP | r2scan+rvv10 | 600 | Ca2O4 | 12.144 | 18 | −59.81788 | 0.023 | 0.0125 |
| VASP | r2scan+rvv10 | 600 | Ca2O4 | 12.144 | 95 | −59.81779 | 0.030 | 0.0126 |
| VASP | r2scan+rvv10 (spin) | 500 | Ca8Ge4O16 | 14.464 | 6 | −319.04652 |  | 0.2041 |
| VASP | r2scan+rvv10 | 600 | Ca8Ge4O16 | 14.283 | 5 | −319.14020 | 0.009 | 0.0185 |
| VASP | r2scan+rvv10 | 600 | Ca8Ge4O16 | 14.283 | 16 | −319.14242 | −0.001 | 0.0193 |
| VASP | r2scan+rvv10 (spin) | 500 | Ca8Ge4 | 27.842 | 8 | −156.02805 |  | 0.0572 |
| VASP | r2scan+rvv10 | 600 | Ca8Ge4 | 27.363 | 8 | −156.08678 | 0.019 | 0.0060 |
| VASP | r2scan+rvv10 | 600 | Ca8Ge4 | 27.363 | 18 | −156.13607 | 0.035 | 0.0312 |
